# Charges and bonding: Fr3Pd5, polymorph S13

Calculated with VASP (r²SCAN+rVV10 and r²SCAN).

Fr3Pd5 is treated as an alloy, with no charges.

Charges and bonding of Fr3Pd5 in polymorph S13
Structure: S68 (P-1), 16 atoms
Method: Bader basins of the density in r²SCAN with rVV10, by critic2

Bader charges (e) and basin volumes (Å³), as each element's mean (± is the change with lighter settings, and at least 0.01)
Fr: +0.58 ± 0.01, volume 56.7, sites from +0.57 to +0.59
Pd: -0.35 ± 0.01, volume 22.9, sites from -0.36 to -0.33

Hirshfeld charges (e), as each element's mean
Fr +0.11, Pd -0.07

Least density on the line between neighbours (e/Å³), as a mean, with their mean distance and the ELF there
Pd–Pd: 0.36 at 2.64 Å, ELF 0.22
Fr–Pd: 0.10 at 3.61 Å, ELF 0.08
Fr–Fr: 0.02 at 4.54 Å, ELF 0.02

Range of the smooth density's electrostatic energy at the nuclei, among each element's sites (eV; not core levels: no exchange, correlation or one-centre terms)
Fr 0.05, Pd 0.06

Wall time and hardware
Rough PBE steps, only to start the orbitals (for the charges), in VASP at 600 eV, 16 atoms of S68 (P-1), 50 k-points, 132 bands: 454 s on 16 CPU cores (AMD EPYC)
r²SCAN+rVV10, self-consistent (for the charges), in VASP at 600 eV, 16 atoms of S68 (P-1), 50 k-points, 132 bands: 814 s on 16 CPU cores (AMD EPYC)
r²SCAN+rVV10, ELF of converged orbitals (for the charges), in VASP at 600 eV, 16 atoms of S68 (P-1), 50 k-points, 132 bands: 18 s on 16 CPU cores (AMD EPYC)
Rough PBE steps, only to start the orbitals (for the charges' error bars), in VASP at 500 eV, 16 atoms of S68 (P-1), 16 k-points, 132 bands: 78 s on 16 CPU cores (AMD EPYC)
r²SCAN, self-consistent (for the charges' error bars), in VASP at 500 eV, 16 atoms of S68 (P-1), 16 k-points, 132 bands: 151 s on 16 CPU cores (AMD EPYC)
Bader basins in critic2, 16 atoms of S68 (P-1), grid 72×160×192: 8.4 s with 16 CPU threads (AMD EPYC)
Hirshfeld charges in critic2, 16 atoms of S68 (P-1), grid 72×160×192: 16.8 s with 16 CPU threads (AMD EPYC)
